# Thermal expansion and heat capacity: BaTi12Zn4, polymorph S688

BaTi12Zn4 is treated as an alloy, with no charges.

Thermal expansion and heat capacity of polymorph S688, from harmonic phonons in the learned potential
| At 300 K | Value | Error bar | The bar covers |
| --- | --- | --- | --- |
| Volume expansion, first order (10⁻⁶/K) | 29.4 | ±5.6 | supercell, mesh and strain; the two theories; the overall force ratio to DFT |
| Volume expansion, quasi-harmonic over volume (10⁻⁶/K) | 32.6 | ±6.1 | the two theories; the fit's range; the overall force ratio to DFT |
| Grüneisen parameter, αBV/Cv | 1.05 | ±0.15 | supercell, mesh and strain; the two theories; the overall force ratio to DFT |
| Cp (J/(K mol of atoms)) | 23.82 | ±0.08 | supercell, mesh and strain; the expansion's bar |
| Vibrational entropy (J/(K mol of atoms)) | 33.46 | ±0.73 | supercell, mesh and strain; the overall force ratio to DFT |
| Static bulk modulus (GPa) | 74.6 | ±4.2 | supercell, mesh and strain; the overall force ratio to DFT |
| Bulk modulus, quasi-harmonic over volume (GPa) | 69.5 | ±4.3 | the fit's range; the overall force ratio to DFT |
| Cp (J/(g K)) | 0.416 | ±0.001 | supercell, mesh and strain; the expansion's bar |
| Debye temperature of the hot limit, from the mean square frequency (K) | 334 | not calculated | nothing |

Linear expansion of S688 at 300 K, to first order (10⁻⁶/K)
| Run | Along a | Along b | Along c | Least principal value | Middle | Greatest |
| --- | --- | --- | --- | --- | --- | --- |
| Main | 20.9 | 10.0 | −1.1 | −11.5 | 10.0 | 31.0 |
| Repeated with other settings | 21.4 | 9.2 | −0.3 | −11.1 | 9.2 | 31.9 |

Against temperature
| T (K) | Volume expansion, first order (10⁻⁶/K) | Volume expansion, quasi-harmonic over volume (10⁻⁶/K) | Cp, first order (J/(g K)) | Bulk modulus, quasi-harmonic over volume (GPa) |
| --- | --- | --- | --- | --- |
| 100 | 19.6 | 20.8 | 0.274 | 73.3 |
| 200 | 27.4 | 29.6 | 0.385 | 71.5 |
| 300 | 29.4 | 32.6 | 0.416 | 69.5 |
| 400 | 30.2 | 34.3 | 0.429 | 67.5 |
| 600 | 30.8 | 37.1 | 0.442 | 63.4 |
| 900 | 31.1 | 41.3 | 0.453 | 57.1 |

Sources of the error bar on the first-order volume expansion of S688, added in quadrature
| Source | Arithmetic | Change (10⁻⁶/K) |
| --- | --- | --- |
| supercell, mesh and strain | 30.05 − 29.44 | 0.61 |
| the two theories | 32.55 − 29.44 | 3.11 |
| the overall force ratio to DFT | 29.44 × (1.06²/0.97 − 1) | 4.66 |

Limits and warnings
No bar covers anharmonicity beyond the quasi-harmonic level or the functional's error. The test against DFT enters only as overall ratios of the forces in a fixed cell, and strains nothing, so the potential's error can be far over these bars, most of all in the bulk modulus.
Values above room temperature assume that the phase survives. The electrons' heat capacity is left out.

Wall time and hardware
The relaxation and the phonons at rest, under strain and at each volume, with their tests, in the learned potential, for S688 (34 atoms in the cell): 341 s on one H100 and 20 CPU cores, both shared with up to five other calculations.
